# A search under pressure: Ca2GaBr3O10

DFT here is VASP in r²SCAN+rVV10.

P1 at 2.5 GPa, as DFT relaxed it:
Pm; a 3.517, b 10.631, c 5.550, α 90.0, β 91.6, γ 90.0
Ca 2c 0.644 0.660 0.742
Ga 1b 0.201 0.500 0.153
Br 2c 0.308 0.192 0.255
Br 1a 0.836 0.000 0.731
O 2c 0.161 0.687 0.054
O 2c 0.642 0.121 0.872
O 2c 0.127 0.760 0.525
O 1a 0.622 0.000 0.460
O 1b 0.385 0.500 0.476
O 1b 0.132 0.500 0.685
O 1b 0.700 0.500 0.043
Ca has 9 O at 2.37–2.49 Å; Ga has 5 O at 1.85–2.07 Å; Br has 2 or 3 O at 1.66–1.77 Å; O–O contacts of 1.48 Å.

VASP's OSZICAR for P1 at 2.5 GPa, and the stress from its OUTCAR, to which the script adds a correction for the finite basis (the Pulay stress):
       N       E                     dE             d eps       ncg     rms          rms(c)
DAV:   1    -0.148619269850E+03   -0.14862E+03   -0.25593E+00  6768   0.160E+01    0.149E+00
DAV:   2    -0.148616464036E+03    0.28058E-02   -0.37815E-01  8512   0.544E+00    0.162E+00
DAV:   3    -0.148616681491E+03   -0.21746E-03   -0.43944E-02  8800   0.131E+00    0.171E+00
DAV:   4    -0.148616686503E+03   -0.50128E-05   -0.10119E-02  9360   0.668E-01    0.149E+00
DAV:   5    -0.148613201363E+03    0.34851E-02   -0.53028E-03  8912   0.658E-01    0.601E-01
DAV:   6    -0.148610523130E+03    0.26782E-02   -0.77272E-03  8872   0.774E-01    0.217E-01
DAV:   7    -0.148610916561E+03   -0.39343E-03   -0.26654E-03  7304   0.337E-01    0.127E-01
DAV:   8    -0.148611013014E+03   -0.96453E-04   -0.36925E-04  9440   0.129E-01    0.251E-01
DAV:   9    -0.148610974445E+03    0.38569E-04   -0.71043E-05  7648   0.831E-02    0.202E-01
DAV:  10    -0.148610775228E+03    0.19922E-03   -0.89050E-05  8624   0.689E-02    0.629E-02
DAV:  11    -0.148610721224E+03    0.54004E-04   -0.20281E-05  6272   0.307E-02    0.228E-02
DAV:  12    -0.148610708893E+03    0.12331E-04   -0.35890E-06  4704   0.236E-02    0.230E-02
DAV:  13    -0.148610714755E+03   -0.58615E-05   -0.27443E-06  4568   0.131E-02    0.142E-02
DAV:  14    -0.148610717837E+03   -0.30820E-05   -0.16759E-06  4560   0.128E-02
   1 F= -.14861072E+03 E0= -.14861072E+03  d E =-.364408E-22
  in kB      22.14258    22.14504    22.22823     0.00000     0.00000     0.09843
  external pressure =       22.17 kB  Pullay stress =        0.00 kB

P2 at 2.5 GPa, as DFT relaxed it:
P1; a 3.501, b 5.583, c 10.628, α 89.3, β 89.0, γ 88.2
Ca 0.953 0.904 0.835
Ca 0.953 0.903 0.154
Ga 0.403 0.318 0.994
Br 0.286 0.412 0.304
Br 0.749 0.893 0.495
Br 0.603 0.409 0.687
O 0.409 0.221 0.806
O 0.952 0.025 0.371
O 0.465 0.692 0.737
O 0.959 0.621 0.501
O 0.952 0.038 0.611
O 0.905 0.207 0.993
O 0.468 0.682 0.256
O 0.434 0.215 0.182
O 0.217 0.639 0.997
O 0.468 0.847 0.996
Ca has 9 O at 2.35–2.58 Å; Ga has 5 O at 1.85–2.08 Å; Br has 2 or 3 O at 1.66–1.77 Å; O–O contacts of 1.48 Å.

VASP's OSZICAR for P2 at 2.5 GPa, and the stress from its OUTCAR, to which the script adds a correction for the finite basis (the Pulay stress):
       N       E                     dE             d eps       ncg     rms          rms(c)
DAV:   1    -0.148589103549E+03   -0.14859E+03   -0.25888E+00  6704   0.163E+01    0.148E+00
DAV:   2    -0.148587777074E+03    0.13265E-02   -0.39044E-01  8272   0.562E+00    0.160E+00
DAV:   3    -0.148587967044E+03   -0.18997E-03   -0.46576E-02  8616   0.142E+00    0.174E+00
DAV:   4    -0.148588383192E+03   -0.41615E-03   -0.84531E-03  9080   0.586E-01    0.169E+00
DAV:   5    -0.148587884362E+03    0.49883E-03   -0.17319E-03  8536   0.249E-01    0.154E+00
DAV:   6    -0.148581036415E+03    0.68479E-02   -0.15719E-02  8354   0.125E+00    0.845E-01
DAV:   7    -0.148581587831E+03   -0.55142E-03   -0.59647E-03  7768   0.473E-01    0.544E-01
DAV:   8    -0.148581753090E+03   -0.16526E-03   -0.73228E-04  8644   0.182E-01    0.325E-01
DAV:   9    -0.148581719496E+03    0.33594E-04   -0.10831E-04  7576   0.609E-02    0.346E-01
DAV:  10    -0.148582025970E+03   -0.30647E-03   -0.25310E-04  7688   0.210E-01    0.608E-02
DAV:  11    -0.148582043215E+03   -0.17245E-04   -0.59601E-05  7808   0.523E-02    0.682E-02
DAV:  12    -0.148581983348E+03    0.59867E-04   -0.92905E-06  4984   0.389E-02    0.233E-02
DAV:  13    -0.148581953363E+03    0.29985E-04   -0.12491E-05  4968   0.271E-02    0.519E-02
DAV:  14    -0.148581968055E+03   -0.14692E-04   -0.34020E-06  4320   0.230E-02    0.392E-02
DAV:  15    -0.148581971411E+03   -0.33552E-05   -0.16943E-06  4304   0.119E-02
   1 F= -.14858197E+03 E0= -.14858197E+03  d E =-.185529E-14
  in kB      22.43439    22.78392    22.75347    -0.05139     0.00535     0.02672
  external pressure =       22.66 kB  Pullay stress =        0.00 kB

S5 at 2.5 GPa, as DFT relaxed it:
P1; a 5.451, b 8.275, c 13.409, α 74.5, β 83.7, γ 71.2
Ca 0.103 0.329 0.403
Ca 0.489 0.649 0.415
Ca 0.891 0.224 0.649
Ca 0.821 0.994 0.413
Ga 0.258 0.884 0.572
Ga 0.882 0.631 0.573
Br 0.216 0.852 0.751
Br 0.623 0.368 0.307
Br 0.326 0.030 0.306
Br 0.983 0.708 0.301
Br 0.866 0.514 0.751
Br 0.401 0.266 0.585
O 0.395 0.903 0.087
O 0.690 0.112 0.105
O 0.491 0.315 0.903
O 0.131 0.732 0.990
O 0.621 0.050 0.800
O 0.709 0.587 0.979
O 0.044 0.113 0.894
O 0.128 0.436 0.158
O 0.970 0.804 0.047
O 0.330 0.458 0.891
O 0.489 0.763 0.147
O 0.860 0.101 0.159
O 0.178 0.342 0.099
O 0.053 0.198 0.954
O 0.621 0.950 0.884
O 0.642 0.477 0.046
O 0.139 0.732 0.523
O 0.830 0.469 0.516
O 0.595 0.825 0.523
O 0.018 0.093 0.517
Ca has 2 or 3 O at 2.25–2.53 Å; Ga has 3 O at 1.82–1.87 Å; O–O contacts of 1.21 Å; Ga–Br contacts of 2.33 Å.

VASP's OSZICAR for S5 at 2.5 GPa, and the stress from its OUTCAR, to which the script adds a correction for the finite basis (the Pulay stress):
       N       E                     dE             d eps       ncg     rms          rms(c)
DAV:   1     0.340063219697E+04    0.34006E+04   -0.11162E+05  9736   0.174E+03
DAV:   2     0.250096809741E+03   -0.31505E+04   -0.30192E+04 12640   0.728E+02
DAV:   3    -0.336997935878E+03   -0.58709E+03   -0.56278E+03 16200   0.315E+02
DAV:   4    -0.387342201720E+03   -0.50344E+02   -0.45917E+02 16408   0.114E+02
DAV:   5    -0.391248260006E+03   -0.39061E+01   -0.38192E+01 16472   0.251E+01
DAV:   6    -0.391596582748E+03   -0.34832E+00   -0.34408E+00 17008   0.722E+00    0.326E+01
DAV:   7    -0.305780539557E+03    0.85816E+02   -0.20179E+01 15536   0.336E+01    0.236E+01
DAV:   8    -0.300239221187E+03    0.55413E+01   -0.41505E+01 17768   0.352E+01    0.191E+01
DAV:   9    -0.301041346239E+03   -0.80213E+00   -0.63760E+00 14880   0.107E+01    0.171E+01
DAV:  10    -0.300661957882E+03    0.37939E+00   -0.49793E+00 15864   0.145E+01    0.105E+01
DAV:  11    -0.300303900858E+03    0.35806E+00   -0.34609E+00 14368   0.795E+00    0.543E+00
DAV:  12    -0.300127984818E+03    0.17592E+00   -0.47238E-01 16912   0.391E+00    0.396E+00
DAV:  13    -0.299974163959E+03    0.15382E+00   -0.44891E-01 18168   0.351E+00    0.200E+00
DAV:  14    -0.299948961207E+03    0.25203E-01   -0.76554E-02 15400   0.127E+00    0.142E+00
DAV:  15    -0.299895612579E+03    0.53349E-01   -0.91835E-02 16488   0.267E+00    0.597E-01
DAV:  16    -0.299899726203E+03   -0.41136E-02   -0.63933E-02 15464   0.100E+00    0.658E-01
DAV:  17    -0.299889017832E+03    0.10708E-01   -0.13969E-02 16304   0.714E-01    0.478E-01
DAV:  18    -0.299887240806E+03    0.17770E-02   -0.68418E-03 16152   0.598E-01    0.494E-01
DAV:  19    -0.299886806465E+03    0.43434E-03   -0.32537E-03 15376   0.290E-01    0.403E-01
DAV:  20    -0.299885394124E+03    0.14123E-02   -0.32667E-03 15856   0.305E-01    0.217E-01
DAV:  21    -0.299885258156E+03    0.13597E-03   -0.10471E-03 17080   0.151E-01    0.147E-01
DAV:  22    -0.299885224971E+03    0.33185E-04   -0.87225E-05 13784   0.419E-02    0.135E-01
DAV:  23    -0.299885110631E+03    0.11434E-03   -0.15051E-04 12488   0.764E-02    0.761E-02
DAV:  24    -0.299885057320E+03    0.53312E-04   -0.15891E-04 14704   0.711E-02    0.279E-02
DAV:  25    -0.299885046935E+03    0.10385E-04   -0.10869E-05  8032   0.235E-02    0.170E-02
DAV:  26    -0.299885042864E+03    0.40708E-05   -0.95119E-06  8336   0.191E-02
   1 F= -.29988504E+03 E0= -.29988504E+03  d E =-.100587E-32  mag=    16.0000
  in kB      22.64783    22.57363    22.73344     0.00428     0.12728    -0.01943
  external pressure =       22.65 kB  Pullay stress =        0.00 kB

S1 at 2.5 GPa, as DFT relaxed it:
P1; a 5.418, b 8.286, c 13.339, α 81.2, β 81.0, γ 71.2
Ca 0.755 0.497 0.563
Ca 0.425 0.154 0.563
Ca 0.036 0.824 0.577
Ca 0.910 0.868 0.335
Ga 0.877 0.228 0.406
Ga 0.252 0.483 0.406
Br 0.882 0.145 0.674
Br 0.522 0.806 0.671
Br 0.930 0.207 0.230
Br 0.224 0.466 0.672
Br 0.404 0.860 0.398
Br 0.265 0.571 0.230
O 0.048 0.652 0.870
O 0.648 0.475 0.831
O 0.009 0.075 0.014
O 0.847 0.600 0.082
O 0.446 0.256 0.078
O 0.478 0.791 0.936
O 0.682 0.908 0.167
O 0.327 0.105 0.818
O 0.822 0.483 0.045
O 0.885 0.017 0.970
O 0.969 0.788 0.819
O 0.821 0.358 0.867
O 0.424 0.165 0.873
O 0.479 0.913 0.139
O 0.372 0.383 0.019
O 0.336 0.734 0.001
O 0.573 0.393 0.454
O 0.993 0.656 0.464
O 0.119 0.299 0.453
O 0.804 0.033 0.464
Ca has 2 or 3 O at 2.25–2.64 Å; Ga has 3 O at 1.82–1.87 Å; O–O contacts of 1.21 Å; Ga–Br contacts of 2.34–2.35 Å.

VASP's OSZICAR for S1 at 2.5 GPa, and the stress from its OUTCAR, to which the script adds a correction for the finite basis (the Pulay stress):
       N       E                     dE             d eps       ncg     rms          rms(c)
DAV:   1     0.338421063750E+04    0.33842E+04   -0.11151E+05  9728   0.174E+03
DAV:   2     0.242107512097E+03   -0.31421E+04   -0.30095E+04 12792   0.723E+02
DAV:   3    -0.337834319349E+03   -0.57994E+03   -0.55584E+03 16136   0.313E+02
DAV:   4    -0.387452289090E+03   -0.49618E+02   -0.45236E+02 16488   0.114E+02
DAV:   5    -0.391189876599E+03   -0.37376E+01   -0.36558E+01 16472   0.248E+01
DAV:   6    -0.391519856321E+03   -0.32998E+00   -0.32623E+00 17040   0.708E+00    0.329E+01
DAV:   7    -0.305738604133E+03    0.85781E+02   -0.20244E+01 15608   0.337E+01    0.238E+01
DAV:   8    -0.300254618553E+03    0.54840E+01   -0.41102E+01 17800   0.350E+01    0.191E+01
DAV:   9    -0.301053116699E+03   -0.79850E+00   -0.62818E+00 14768   0.105E+01    0.172E+01
DAV:  10    -0.300679545284E+03    0.37357E+00   -0.49667E+00 15864   0.144E+01    0.106E+01
DAV:  11    -0.300359948285E+03    0.31960E+00   -0.34126E+00 14696   0.780E+00    0.548E+00
DAV:  12    -0.300175616860E+03    0.18433E+00   -0.45038E-01 16880   0.392E+00    0.396E+00
DAV:  13    -0.300018225720E+03    0.15739E+00   -0.48952E-01 18296   0.366E+00    0.197E+00
DAV:  14    -0.299993807492E+03    0.24418E-01   -0.75281E-02 15024   0.125E+00    0.143E+00
DAV:  15    -0.299934926419E+03    0.58881E-01   -0.79424E-02 16704   0.249E+00    0.600E-01
DAV:  16    -0.299937503466E+03   -0.25770E-02   -0.70278E-02 15920   0.111E+00    0.685E-01
DAV:  17    -0.299925086102E+03    0.12417E-01   -0.15640E-02 16000   0.755E-01    0.473E-01
DAV:  18    -0.299922372370E+03    0.27137E-02   -0.82392E-03 15760   0.632E-01    0.511E-01
DAV:  19    -0.299921742621E+03    0.62975E-03   -0.40686E-03 15344   0.337E-01    0.396E-01
DAV:  20    -0.299920262970E+03    0.14797E-02   -0.32407E-03 16024   0.308E-01    0.234E-01
DAV:  21    -0.299920108023E+03    0.15495E-03   -0.13175E-03 16544   0.172E-01    0.144E-01
DAV:  22    -0.299920062562E+03    0.45461E-04   -0.12955E-04 15184   0.554E-02    0.131E-01
DAV:  23    -0.299920026612E+03    0.35950E-04   -0.30311E-05 10832   0.345E-02    0.113E-01
DAV:  24    -0.299919915224E+03    0.11139E-03   -0.33600E-04 13608   0.105E-01    0.247E-02
DAV:  25    -0.299919912031E+03    0.31929E-05   -0.45025E-05 11872   0.359E-02
   1 F= -.29991991E+03 E0= -.29991991E+03  d E =-.677834E-32  mag=    16.0000
  in kB      22.68311    22.58664    22.52809     0.02292     0.04122     0.03403
  external pressure =       22.60 kB  Pullay stress =        0.00 kB

CaGa2O4 at 2.5 GPa, as DFT relaxed it:
Pnma; a 9.048, b 2.972, c 10.503, α 90.0, β 90.0, γ 90.0
Ca 4c 0.757 0.250 0.845
Ga 4c 0.065 0.750 0.389
Ga 4c 0.418 0.250 0.396
O 4c 0.082 0.750 0.573
O 4c 0.974 0.750 0.217
O 4c 0.381 0.750 0.522
O 4c 0.205 0.250 0.339
Ca has 8 O at 2.33–2.51 Å; Ga has 6 O at 1.94–2.04 Å.

VASP's OSZICAR for CaGa2O4 at 2.5 GPa, and the stress from its OUTCAR, to which the script adds a correction for the finite basis (the Pulay stress):
       N       E                     dE             d eps       ncg     rms          rms(c)
DAV:   1    -0.297166157359E+03   -0.29717E+03   -0.70326E+00  8216   0.191E+01    0.360E+00
DAV:   2    -0.297186343659E+03   -0.20186E-01   -0.10446E+00  9384   0.101E+01    0.348E+00
DAV:   3    -0.297205165742E+03   -0.18822E-01   -0.24308E-01 10672   0.315E+00    0.396E+00
DAV:   4    -0.297207166614E+03   -0.20009E-02   -0.35759E-02 10736   0.178E+00    0.628E+00
DAV:   5    -0.297205377157E+03    0.17895E-02   -0.86252E-02  9944   0.343E+00    0.125E+00
DAV:   6    -0.297205609698E+03   -0.23254E-03   -0.21117E-02 10848   0.872E-01    0.117E+00
DAV:   7    -0.297206301427E+03   -0.69173E-03   -0.82036E-03 11856   0.374E-01    0.148E+00
DAV:   8    -0.297207081663E+03   -0.78024E-03   -0.10781E-03  9984   0.181E-01    0.182E+00
DAV:   9    -0.297202264120E+03    0.48175E-02   -0.27649E-03 10448   0.708E-01    0.431E-01
DAV:  10    -0.297201208049E+03    0.10561E-02   -0.97381E-04 10376   0.330E-01    0.162E-01
DAV:  11    -0.297201150337E+03    0.57712E-04   -0.36936E-04  9744   0.113E-01    0.165E-01
DAV:  12    -0.297201246041E+03   -0.95704E-04   -0.94449E-05  7384   0.681E-02    0.196E-01
DAV:  13    -0.297200990811E+03    0.25523E-03   -0.83423E-05  6752   0.173E-01    0.810E-02
DAV:  14    -0.297201110273E+03   -0.11946E-03   -0.83772E-05  5944   0.111E-01    0.102E-01
DAV:  15    -0.297201223209E+03   -0.11294E-03   -0.47379E-05  6720   0.440E-02    0.143E-01
DAV:  16    -0.297201165836E+03    0.57373E-04   -0.95102E-06  5160   0.349E-02    0.120E-01
DAV:  17    -0.297201006932E+03    0.15890E-03   -0.43176E-06  5280   0.294E-02    0.617E-02
DAV:  18    -0.297200981108E+03    0.25824E-04   -0.61324E-06  5240   0.163E-02    0.513E-02
DAV:  19    -0.297200920586E+03    0.60523E-04   -0.41464E-06  5280   0.135E-02    0.305E-02
DAV:  20    -0.297200908013E+03    0.12573E-04   -0.27793E-06  5240   0.127E-02    0.270E-02
DAV:  21    -0.297200899556E+03    0.84567E-05   -0.20306E-06  5232   0.923E-03    0.259E-02
DAV:  22    -0.297200898057E+03    0.14996E-05   -0.17754E-06  5192   0.946E-03
   1 F= -.29720090E+03 E0= -.29720090E+03  d E =-.733631E-41
  in kB      19.52379    17.83771    19.78247     0.00000     0.00000     0.00000
  external pressure =       19.05 kB  Pullay stress =        0.00 kB

CaBr2O6 at 2.5 GPa, as DFT relaxed it:
Cc; a 7.072, b 11.249, c 6.996, α 90.0, β 119.8, γ 90.0
Ca 4a 0.496 0.878 0.997
Br 4a 0.408 0.191 0.951
Br 4a 0.469 0.558 0.023
O 4a 0.480 0.077 0.127
O 4a 0.330 0.876 0.214
O 4a 0.667 0.725 0.922
O 4a 0.782 0.165 0.895
O 4a 0.612 0.384 0.774
O 4a 0.834 0.950 0.063
Ca has 8 O at 2.30–2.73 Å; Br has 3 O at 1.65–1.68 Å.

VASP's OSZICAR for CaBr2O6 at 2.5 GPa, and the stress from its OUTCAR, to which the script adds a correction for the finite basis (the Pulay stress):
       N       E                     dE             d eps       ncg     rms          rms(c)
DAV:   1    -0.158282361685E+03   -0.15828E+03   -0.25307E+00  5533   0.168E+01    0.133E+00
DAV:   2    -0.158284861687E+03   -0.25000E-02   -0.25280E-01  6480   0.341E+00    0.992E-01
DAV:   3    -0.158284750348E+03    0.11134E-03   -0.25943E-02  6298   0.981E-01    0.709E-01
DAV:   4    -0.158285774672E+03   -0.10243E-02   -0.68064E-03  6624   0.689E-01    0.197E-01
DAV:   5    -0.158285873270E+03   -0.98598E-04   -0.10924E-03  6312   0.363E-01    0.512E-02
DAV:   6    -0.158285934400E+03   -0.61130E-04   -0.33208E-04  6384   0.101E-01    0.266E-02
DAV:   7    -0.158285953695E+03   -0.19295E-04   -0.38122E-05  4496   0.657E-02    0.126E-02
DAV:   8    -0.158285958957E+03   -0.52623E-05   -0.20662E-05  3896   0.401E-02
   1 F= -.15828596E+03 E0= -.15828596E+03  d E =-.909177E-16
  in kB      23.63681    23.63409    23.47209     0.00000     0.00000     0.15032
  external pressure =       23.58 kB  Pullay stress =        0.00 kB

CaBr2O at 2.5 GPa, as DFT relaxed it:
Cm; a 6.571, b 3.892, c 7.346, α 90.0, β 110.8, γ 90.0
Ca 2a 0.227 0.500 0.387
Br 2a 0.460 0.500 0.115
Br 2a 0.622 0.000 0.742
O 2a 0.423 0.000 0.483
Ca has 13 neighbours at 2.30–3.89 Å (uncounted ones from 3.54); Br has 3 neighbours at 1.89–2.93 Å (uncounted ones from 2.85); O has 4 neighbours at 1.89–2.34 Å.

VASP's OSZICAR for CaBr2O at 2.5 GPa, and the stress from its OUTCAR, to which the script adds a correction for the finite basis (the Pulay stress):
       N       E                     dE             d eps       ncg     rms          rms(c)
DAV:   1    -0.505141388006E+02   -0.50514E+02   -0.99437E-01  7688   0.134E+01    0.144E+00
DAV:   2    -0.504704465365E+02    0.43692E-01   -0.15330E-01  8448   0.574E+00    0.439E-01
DAV:   3    -0.504688514453E+02    0.15951E-02   -0.20513E-02  8592   0.144E+00    0.397E-01
DAV:   4    -0.504684935936E+02    0.35785E-03   -0.29482E-03  9568   0.468E-01    0.300E-01
DAV:   5    -0.504686158665E+02   -0.12227E-03   -0.10139E-03  8748   0.476E-01    0.952E-02
DAV:   6    -0.504684538422E+02    0.16202E-03   -0.44520E-04  8720   0.316E-01    0.184E-02
DAV:   7    -0.504684613694E+02   -0.75272E-05   -0.11729E-04  7296   0.746E-02    0.109E-02
DAV:   8    -0.504684617308E+02   -0.36147E-06   -0.48999E-06  7232   0.232E-02
   1 F= -.50468462E+02 E0= -.50468462E+02  d E =-.485201E-44
  in kB      24.20953    24.18207    23.63863     0.00000     0.00000     0.03550
  external pressure =       24.01 kB  Pullay stress =        0.00 kB
